# A search for spin spirals for S1: Mn2NiHgO6

Its self-consistent runs, the preliminary ones and those for corrections included. Energies and band edges depend on the cutoff and k-points, and different programs and functionals share no zero. A gap that is reported also takes in k-points off these meshes
| Program | Functional | Cutoff (eV) | Cell | Å³/atom | k-points | Energy (eV) | Band edges on its mesh (eV) | Pressure (GPa) | Largest force (eV/Å) |
| --- | --- | --- | --- | --- | --- | --- | --- | --- | --- |
| Our DFT code | r2scan+rvv10 (spin) | 500 | Hg4Ni4Mn8O24 | 10.508 | 12 | −123539.41428 | 11.0134 12.6317 | −1.913 | 0.4275 |
| Our DFT code | r2scan+rvv10 (spin) | 500 | Hg2Ni2Mn4O12 | 10.508 | 18 | −61769.43834 | 11.2228 12.6477 | −1.155 | 0.2088 |
| Our DFT code | r2scan+rvv10 (spin) | 500 | Hg2Ni2Mn4O12 | 10.508 | 18 | −61769.49044 | 11.0255 12.6179 | −1.463 | 0.3308 |
| Our DFT code | r2scan+rvv10 (spin) | 500 | Hg2Ni2Mn4O12 | 10.508 | 18 | −61769.45775 | 11.1351 12.6087 | −1.081 | 0.2338 |
| Our DFT code | r2scan+rvv10 (spin) | 500 | Hg2Ni2Mn4O12 | 10.508 | 18 | −61769.50390 | 11.2201 12.6562 | −1.550 | 0.5239 |
| Our DFT code | r2scan+rvv10 (spin) | 500 | Hg4Ni4Mn8O24 | 10.508 | 12 | −123538.69055 | 11.2112 12.5743 | −0.853 | 0.3975 |
| Our DFT code | r2scan+rvv10 (spin) | 500 | Hg4Ni4Mn8O24 | 10.508 | 12 | −123539.28888 | 11.1064 12.5715 | −1.434 | 0.3113 |
| Our DFT code | r2scan+rvv10 (spin) | 500 | Hg2Ni2Mn4O12 | 10.508 | 18 | −61769.56757 | 11.1154 12.6411 | −1.445 | 0.3457 |
| Our DFT code | r2scan+rvv10 (spin) | 500 | Hg2Ni2Mn4O12 | 10.508 | 18 | −61769.51813 | 11.1783 12.6343 | −1.202 | 0.4282 |
| Our DFT code | r2scan+rvv10 (spin) | 500 | Hg2Ni2Mn4O12 | 10.508 | 18 | −61769.70212 | 11.0125 12.5891 | −1.887 | 0.4651 |
| Our DFT code | r2scan+rvv10 (spin) | 500 | Hg2Ni2Mn4O12 | 10.508 | 18 | −61769.35370 | 11.1291 12.6854 | −0.893 | 0.3571 |
| Our DFT code | r2scan+rvv10 (spin) | 500 | Hg4Ni4Mn8O24 | 10.508 | 12 | −123538.63713 | 11.3323 12.5457 | −0.364 | 0.0395 |
| Our DFT code | r2scan+rvv10 (spin) | 500 | Hg2Ni2Mn4O12 | 10.508 | 18 | −61769.31865 | 11.3298 12.5661 | −0.364 | 0.0394 |
| Our DFT code | r2scan+rvv10 (spin) | 500 | Hg4Ni4Mn8O24 | 10.508 | 37 | −123539.07633 | 11.0616 12.5316 | −1.528 | 0.3173 |
| Our DFT code | r2scan+rvv10 (spin) | 500 | Hg4Ni4Mn8O24 | 10.508 | 38 | −123539.41427 | 11.0133 12.6317 | −1.913 | 0.4275 |
